# Thermodynamic integration for S40: Na2Li2TiSiF12

Its self-consistent runs, the preliminary ones and those for corrections included. Energies and band edges depend on the cutoff and k-points, and different programs and functionals share no zero
| Program | Functional | Cutoff (eV) | Cell | Å³/atom | k-points | Energy (eV) | Pressure (GPa) | Largest force (eV/Å) |
| --- | --- | --- | --- | --- | --- | --- | --- | --- |
| VASP | r2scan+rvv10 | 600 | Na4Li4Ti2Si2F24 | 10.788 | 15 | −268.55422 | −0.003 | 0.0252 |
| VASP | r2scan+rvv10 | 600 | Na8Li8Ti4Si4F48 | 11.903 | 4 | −525.60149 | 0.619 | 5.4167 |
| VASP | r2scan+rvv10 | 600 | Na8Li8Ti4Si4F48 | 15.964 | 4 | −516.05752 | −3.338 | 4.4112 |
| VASP | r2scan+rvv10 | 600 | Na8Li8Ti4Si4F48 | 13.365 | 4 | −522.19234 | −0.518 | 5.0032 |
| VASP | r2scan+rvv10 | 600 | Na8Li8Ti4Si4F48 | 11.210 | 4 | −534.20972 | −0.554 | 2.6910 |
| VASP | r2scan+rvv10 | 600 | Na8Li8Ti4Si4F48 | 12.532 | 4 | −524.82893 | 0.402 | 5.1954 |
| VASP | r2scan+rvv10 | 600 | Na8Li8Ti4Si4F48 | 11.990 | 4 | −527.69161 | −1.809 | 4.3697 |
| VASP | r2scan+rvv10 | 600 | Na8Li8Ti4Si4F48 | 15.032 | 4 | −519.01703 | −2.232 | 6.1409 |
| VASP | r2scan+rvv10 | 600 | Na8Li8Ti4Si4F48 | 12.983 | 4 | −525.16511 | −1.738 | 4.2509 |
| VASP | r2scan+rvv10 | 600 | Na8Li8Ti4Si4F48 | 11.717 | 4 | −527.96116 | −0.073 | 4.7965 |
| VASP | r2scan+rvv10 | 600 | Na8Li8Ti4Si4F48 | 12.462 | 4 | −526.82270 | −0.325 | 7.8007 |
| VASP | r2scan+rvv10 | 600 | Na8Li8Ti4Si4F48 | 11.223 | 4 | −532.99381 | −0.912 | 3.0266 |
| VASP | r2scan+rvv10 | 600 | Na8Li8Ti4Si4F48 | 11.350 | 4 | −529.83403 | 0.318 | 3.0722 |
| VASP | r2scan+rvv10 | 600 | Na8Li8Ti4Si4F48 | 14.492 | 4 | −519.46529 | −2.485 | 4.6344 |
